# Charges and bonding: Ce2CuSi3S9F, polymorph S76

The nominal charges in Ce2CuSi3S9F are Ce +3, Cu +1, Si +4, S -2 and F -1.

Charges and bonding of Ce2CuSi3S9F in polymorph S76
Structure: S76 (P1), 16 atoms
Spins: parallel, the lowest order found in this cell; U − J: Ce 6.3 eV, as calculated in VASP for this composition, from linear response
Method: Bader basins of the density in r²SCAN+U with rVV10, by critic2

Bader charges (e) and basin volumes (Å³), as each element's mean (± is the change with lighter settings and to HSE06, and at least 0.01)
Ce: +2.01 ± 0.01, nominal charge +3, volume 20.9
Si: +2.66 ± 0.02, nominal charge +4, volume 5.6, sites from +2.56 to +2.81
Cu: +0.53 ± 0.03, nominal charge +1, volume 15.7
S: -1.29 ± 0.01, nominal charge -2, volume 28.9, sites from -1.36 to -1.20
F: -0.87 ± 0.01, nominal charge -1, volume 17.4
Nominal charges are assumed with the formula, for every polymorph alike, and need not be this structure's oxidation states

Hirshfeld charges (e), as each element's mean
Ce +0.38, Si +0.23, Cu +0.17, S -0.16, F -0.14

Least density on the line between neighbours (e/Å³), as a mean, with their mean distance and the ELF there
Si–F: 1.02 at 1.60 Å, ELF 0.72
Si–S: 0.72 at 2.11 Å, ELF 0.88
Cu–S: 0.57 at 2.22 Å, ELF 0.31
Ce–S: 0.21 at 3.05 Å, ELF 0.18
Ce–Si: 0.11 at 3.56 Å, ELF 0.06
Only the outer shell of Si counts in this ELF, which raises it beside that element even where a bond is ionic. A high value there doesn't show covalent bonding.

Range of the smooth density's electrostatic energy at the nuclei, among each element's sites (eV; not core levels: no exchange, correlation or one-centre terms)
Ce 0.16, Si 0.20, Cu 0.00, S 0.96, F 0.00

Moments of 0.1 μB or more, in spheres (radii Ce 1.28 Å; the spin outside is missed, so projected moments can be larger)
Ce +0.99, +0.99

Wall time and hardware
r²SCAN+rVV10+U, self-consistent (for the charges; the 2 passes that it took to settle the electrons), in VASP at 600 eV, 16 atoms of S76 (P1), 26 k-points, 76 bands: 4004 s on 16 CPU cores (Intel(R) Xeon(R) Processor @ 2.80GHz)
r²SCAN+rVV10+U, ELF of converged orbitals (for the charges), in VASP at 600 eV, 16 atoms of S76 (P1), 26 k-points, 76 bands: 10 s on 16 CPU cores (Intel(R) Xeon(R) Processor @ 2.80GHz)
r²SCAN+U, self-consistent (for the charges' error bars; the 2 passes that it took to settle the electrons), in VASP at 500 eV, 16 atoms of S76 (P1), 4 k-points, 76 bands: 494 s on 16 CPU cores (AMD EPYC)
HSE06, self-consistent from converged r²SCAN+U orbitals (for the charges' error bars), in VASP at 500 eV, 16 atoms of S76 (P1), 4 k-points, 80 bands: 246 s on 16 CPU cores (AMD EPYC)
Bader basins in critic2, 16 atoms of S76 (P1), grid 80×96×150: 3.1 s with 16 CPU threads (Intel(R) Xeon(R) Processor @ 2.80GHz)
Hirshfeld charges in critic2, 16 atoms of S76 (P1), grid 80×96×150: 9.4 s with 16 CPU threads (Intel(R) Xeon(R) Processor @ 2.80GHz)
